# Inelastic neutron scattering: CeCr2AgO8, polymorph S44

The nominal charges in CeCr2AgO8 are Ce +3, Cr +6, Ag +1 and O -2.

Inelastic neutron scattering of polymorph S44: peaks of a powder's coherent one-phonon spectrum at 20 K, from the learned potential's phonons, averaged over Q from 2 to 10 1/Å
A peak is a bin, 1.31 meV wide, that stands over three combined standard errors above the dip between it and any higher one. The search starts after the first bin that lies wholly above 0.1 THz, and at most the ten highest are listed.
| Energy (meV) | THz | S (fm² per meV and atom) | Standard error of S over ten batches of directions |
| --- | --- | --- | --- |
| 4.6 | 1.11 | 0.1550 | ±0.0044 |
| 15.1 | 3.64 | 0.1425 | ±0.0034 |
| 25.6 | 6.18 | 0.0942 | ±0.0024 |
| 29.5 | 7.13 | 0.0528 | ±0.0014 |
| 40.0 | 9.67 | 0.0701 | ±0.0018 |
| 45.2 | 10.93 | 0.0824 | ±0.0014 |
| 49.1 | 11.88 | 0.0842 | ±0.0012 |
| 57.0 | 13.78 | 0.0240 | ±0.0006 |
| 104.2 | 25.19 | 0.0169 | ±0.0004 |
| 108.1 | 26.14 | 0.0261 | ±0.0005 |

Limits and warnings
The bars cover the sampling alone. Incoherent scattering, absorption, scattering by several phonons and the modes' widths are left out, as is which Q and E an instrument can reach.
For these phonons DFT's structure of S44 was relaxed afresh in the learned potential, which changed it by −0.9% in volume and up to 0.57 Å in an atom's place. The phonons are those of the result, which can differ from the search's structure too.
For Ag in S44 44% of the rms force isn't harmonic at 300 K, so that element's motion is rough from there.
No separate long-range electric term is added to the phonons, so the splitting of longitudinal from transverse optical modes is missing at Γ and rough near it.
The potential has no spins, and magnetic scattering is left out.

Wall time and hardware
The phonons, the pair distributions and the neutron spectra together, in the learned potential, for S44 (24 atoms in the cell): 43 s on one H100 and 20 CPU cores, both shared with up to five other calculations.
